# A search for the first reaction for S4: Y2V4Cu3O16

Its self-consistent runs, the preliminary ones and those for corrections included. Energies and band edges depend on the cutoff and k-points, and different programs and functionals share no zero
| Program | Functional | Cutoff (eV) | Cell | Å³/atom | k-points | Energy (eV) | Pressure (GPa) | Largest force (eV/Å) |
| --- | --- | --- | --- | --- | --- | --- | --- | --- |
| VASP | r2scan+rvv10 (spin) | 500 | Cu2O2 | 10.677 | 42 | −35.73753 |  | 0.0055 |
| VASP | r2scan+rvv10 (spin) | 600 | Cu2O2 | 10.638 | 57 | −35.72753 | −0.049 | 0.0028 |
| VASP | r2scan+rvv10 | 500 | Cu2O2 | 10.638 | 86 | −35.61277 |  | 0.0047 |
| VASP | r2scan+rvv10 (spin) | 500 | Cu2O2 | 10.638 | 86 | −35.73979 |  | 0.0046 |
| VASP | r2scan+rvv10 (spin) | 500 | Cu2O2 | 10.638 | 86 | −35.78829 |  | 0.0045 |
| VASP | r2scan+rvv10 (spin) | 500 | Cu4O4 | 10.638 | 48 | −71.57899 |  | 0.0021 |
| VASP | r2scan+rvv10 (spin) | 500 | Cu4O4 | 10.638 | 48 | −71.57279 |  | 0.0023 |
| VASP | r2scan+rvv10 (spin) | 500 | Cu4O4 | 10.638 | 50 | −71.60525 |  | 0.1669 |
| VASP | r2scan+rvv10 (spin) | 500 | Cu2O2 | 10.638 | 95 | −35.73916 |  | 0.0037 |
| VASP | r2scan+rvv10 (spin) | 500 | Cu8O8 | 10.638 | 24 | −143.19532 |  | 0.0030 |
| VASP | r2scan+rvv10 (spin) | 500 | Cu4O4 | 10.638 | 44 | −71.63943 |  | 0.0031 |
| VASP | r2scan+rvv10 (spin) | 500 | Cu2O2 | 10.638 | 88 | −35.73871 |  | 0.0046 |
| VASP | r2scan+rvv10 (spin) | 600 | Cu4O4 | 10.656 | 21 | −71.61366 | 0.122 | 0.0061 |
| VASP | r2scan+rvv10 | 600 | Cu2O2 | 10.624 | 57 | −35.60777 | −0.077 | 0.0116 |
| VASP | r2scan+rvv10 (spin) | 600 | Cu4O4 | 10.656 | 58 | −71.61345 | −0.018 | 0.0073 |
| VASP | r2scan+rvv10 | 600 | Cu2O2 | 10.624 | 728 | −35.60752 | −0.065 | 0.0120 |
| VASP | r2scan+rvv10 (spin) | 500 | V2Cu1O6 | 10.893 | 31 | −96.20524 |  | 0.5282 |
| VASP | r2scan+rvv10 (spin) | 600 | V2Cu1O6 | 10.672 | 31 | −96.25781 | 0.055 | 0.0121 |
| VASP | r2scan+rvv10 (spin) | 600 | V2Cu1O6 | 10.672 | 148 | −96.25689 | 0.230 | 0.0130 |
| VASP | r2scan+rvv10 | 500 | V2Cu1O6 | 10.672 | 58 | −95.91128 |  | 0.3575 |
| VASP | r2scan+rvv10 (spin) | 500 | V2Cu1O6 | 10.672 | 58 | −96.22367 |  | 0.0237 |
| VASP | r2scan+rvv10 (spin) | 500 | V4Cu2O12 | 10.672 | 30 | −192.45794 |  | 0.0429 |
| VASP | r2scan+rvv10 (spin) | 500 | V4Cu2O12 | 10.672 | 31 | −192.47179 |  | 0.0432 |
| VASP | r2scan+rvv10 (spin) | 500 | V2Cu1O6 | 10.672 | 61 | −96.22383 |  | 0.0233 |
| VASP | r2scan+rvv10 (spin) | 600 | V4Cu2O12 | 10.672 | 62 | −192.53387 | 0.182 | 0.0554 |
| VASP | r2scan+rvv10 (spin) | 500 | Y2V2O8 | 13.346 | 6 | −157.86786 |  | 0.3631 |
| VASP | r2scan+rvv10 | 600 | Y2V2O8 | 13.202 | 6 | −157.92744 | −0.008 | 0.0101 |
| VASP | r2scan+rvv10 | 600 | Y2V2O8 | 13.202 | 18 | −157.92775 | 0.026 | 0.0113 |
| VASP | r2scan+rvv10 (spin) | 500 | O8 | 12.975 | 12 | −45.84282 |  | 0.6843 |
| VASP | r2scan+rvv10 (spin) | 600 | O8 | 16.454 | 12 | −46.56323 | 0.071 | 0.0359 |
| VASP | r2scan+rvv10 (spin) | 600 | O8 | 16.398 | 9 | −46.56354 | 0.006 | 0.0043 |
| VASP | r2scan+rvv10 | 500 | O8 | 16.398 | 9 | −40.87206 |  | 0.2183 |
| VASP | r2scan+rvv10 (spin) | 500 | O8 | 16.398 | 9 | −46.54354 |  | 0.1065 |
| VASP | r2scan+rvv10 (spin) | 500 | O8 | 16.398 | 9 | −46.54154 |  | 0.0977 |
| VASP | r2scan+rvv10 (spin) | 500 | O16 | 16.398 | 9 | −93.06997 |  | 0.0946 |
| VASP | r2scan+rvv10 (spin) | 500 | O16 | 16.398 | 10 | −93.08560 |  | 0.0902 |
| VASP | r2scan+rvv10 (spin) | 600 | O8 | 16.398 | 26 | −46.56325 | −0.108 | 0.0046 |
| VASP | r2scan+rvv10 (spin) | 500 | O8 | 12.975 | 24 | −45.84319 |  | 0.6848 |
| VASP | r2scan+rvv10 (spin) | 500 | O8 | 12.975 | 24 | −46.15198 |  | 0.6853 |
| VASP | r2scan+rvv10 (spin) | 500 | O16 | 12.975 | 22 | −92.15458 |  | 0.7489 |
| VASP | r2scan+rvv10 (spin) | 500 | Ti12O22 | 11.303 | 9 | −418.85094 |  | 0.6319 |
| VASP | r2scan+rvv10 (spin) | 600 | Ti12O22 | 11.242 | 9 | −419.09892 | 0.020 | 0.0287 |
| VASP | r2scan+rvv10 | 500 | Ti12O22 | 11.242 | 14 | −418.87494 |  | 0.2511 |
| VASP | r2scan+rvv10 (spin) | 500 | Ti12O22 | 11.242 | 14 | −418.98025 |  | 0.0713 |
| VASP | r2scan+rvv10 (spin) | 500 | Ti12O22 | 11.242 | 14 | −418.98112 |  | 0.0948 |
| VASP | r2scan+rvv10 (spin) | 500 | Ti12O22 | 11.242 | 14 | −418.98000 |  | 0.0626 |
| VASP | r2scan+rvv10 (spin) | 500 | Ti12O22 | 11.242 | 14 | −418.98109 |  | 0.0864 |
| VASP | r2scan+rvv10 (spin) | 500 | Ti12O22 | 11.242 | 14 | −418.98024 |  | 0.0707 |
| VASP | r2scan+rvv10 (spin) | 500 | Ti12O22 | 11.242 | 14 | −418.98024 |  | 0.0698 |
| VASP | r2scan+rvv10 (spin) | 500 | Ti12O22 | 11.242 | 14 | −418.94806 |  | 0.1332 |
| VASP | r2scan+rvv10 (spin) | 600 | Ti12O22 | 11.242 | 48 | −419.09693 | 0.031 | 0.0789 |
| VASP | r2scan+rvv10 (spin) | 500 | Ti4O8 | 10.222 | 16 | −146.40333 |  | 0.0331 |
| VASP | r2scan+rvv10 | 600 | Ti4O8 | 10.145 | 12 | −146.45188 | 0.024 | 0.0081 |
| VASP | r2scan+rvv10 | 600 | Ti4O8 | 10.145 | 39 | −146.45347 | 0.033 | 0.0082 |
| VASP | r2scan+rvv10 (spin) | 500 | Ti8O16 | 10.725 | 8 | −292.72990 |  | 0.1149 |
| VASP | r2scan+rvv10 | 600 | Ti8O16 | 10.644 | 8 | −292.81670 | 0.090 | 0.0225 |
| VASP | r2scan+rvv10 | 600 | Ti8O16 | 10.644 | 24 | −292.81963 | 0.086 | 0.0213 |
| VASP | r2scan+rvv10 (spin) | 500 | Ti2O4 | 11.356 | 12 | −73.16030 |  | 0.0010 |
| VASP | r2scan+rvv10 | 600 | Ti2O4 | 11.318 | 12 | −73.18080 | −0.010 | 0.0011 |
| VASP | r2scan+rvv10 | 600 | Ti2O4 | 11.318 | 38 | −73.18199 | 0.008 | 0.0019 |
| VASP | r2scan+rvv10 (spin) | 500 | Cu2O10Ti4 | 10.507 | 12 | −181.24655 |  | 0.3433 |
| VASP | r2scan+rvv10 (spin) | 600 | Cu2O10Ti4 | 10.444 | 12 | −181.31718 | 0.091 | 0.0136 |
| VASP | r2scan+rvv10 (spin) | 600 | Cu2O10Ti4 | 10.444 | 47 | −181.31741 | 0.050 | 0.0145 |
| VASP | r2scan+rvv10 | 500 | Cu2O10Ti4 | 10.444 | 23 | −180.71289 |  | 0.3770 |
| VASP | r2scan+rvv10 (spin) | 500 | Cu2O10Ti4 | 10.444 | 23 | −181.28753 |  | 0.0176 |
| VASP | r2scan+rvv10 (spin) | 500 | Cu2O10Ti4 | 10.444 | 23 | −181.32942 |  | 0.1175 |
| VASP | r2scan+rvv10 (spin) | 500 | Cu4O20Ti8 | 10.444 | 13 | −362.61644 |  | 0.1549 |
| VASP | r2scan+rvv10 (spin) | 500 | Cu2O10Ti4 | 10.444 | 25 | −181.28796 |  | 0.0175 |
| VASP | r2scan+rvv10 (spin) | 500 | Cu4O20Ti8 | 10.444 | 14 | −362.65565 |  | 0.1225 |
| VASP | r2scan+rvv10 (spin) | 600 | Cu2O10Ti4 | 10.444 | 40 | −181.35976 | −0.022 | 0.1143 |
| VASP | r2scan+rvv10 (spin) | 500 | Cu2O2 | 10.639 | 27 | −35.74220 |  | 0.0000 |
| VASP | r2scan+rvv10 (spin) | 600 | Cu2O2 | 10.641 | 42 | −35.72756 | 0.001 | 0.0000 |
| VASP | r2scan+rvv10 | 500 | Cu2O2 | 10.641 | 62 | −35.61376 |  | 0.0000 |
| VASP | r2scan+rvv10 (spin) | 500 | Cu2O2 | 10.641 | 62 | −35.74089 |  | 0.0000 |
| VASP | r2scan+rvv10 (spin) | 500 | Cu2O2 | 10.641 | 62 | −35.78936 |  | 0.0000 |
| VASP | r2scan+rvv10 (spin) | 500 | Cu4O4 | 10.641 | 36 | −71.57481 |  | 0.0000 |
| VASP | r2scan+rvv10 (spin) | 500 | Cu4O4 | 10.641 | 48 | −71.60812 |  | 0.1668 |
| VASP | r2scan+rvv10 (spin) | 500 | Cu2O2 | 10.641 | 80 | −35.74063 |  | 0.0000 |
| VASP | r2scan+rvv10 (spin) | 500 | Cu4O4 | 10.641 | 32 | −71.64000 |  | 0.0002 |
| VASP | r2scan+rvv10 (spin) | 500 | Cu2O2 | 10.641 | 64 | −35.73967 |  | 0.0000 |
| VASP | r2scan+rvv10 (spin) | 500 | Cu8O8 | 10.641 | 18 | −143.19513 |  | 0.0000 |
| VASP | r2scan+rvv10 (spin) | 600 | Cu4O4 | 10.657 | 17 | −71.61222 | −0.003 | 0.0031 |
| VASP | r2scan+rvv10 | 600 | Cu2O2 | 10.623 | 42 | −35.60782 | −0.082 | 0.0000 |
| VASP | r2scan+rvv10 | 600 | Cu2O2 | 10.623 | 392 | −35.60747 | −0.024 | 0.0000 |
| VASP | r2scan+rvv10 (spin) | 500 | Cu4V4O14 | 12.709 | 9 | −227.89477 |  | 0.4914 |
| VASP | r2scan+rvv10 (spin) | 600 | Cu4V4O14 | 12.540 | 9 | −227.99873 | −0.026 | 0.0312 |
| VASP | r2scan+rvv10 (spin) | 600 | Cu4V4O14 | 12.540 | 27 | −227.99927 | −0.055 | 0.0322 |
| VASP | r2scan+rvv10 | 500 | Cu4V4O14 | 12.540 | 15 | −226.76492 |  | 0.4857 |
| VASP | r2scan+rvv10 (spin) | 500 | Cu4V4O14 | 12.540 | 15 | −227.95220 |  | 0.0295 |
| VASP | r2scan+rvv10 (spin) | 500 | Cu4V4O14 | 12.540 | 15 | −227.99038 |  | 0.0937 |
| VASP | r2scan+rvv10 (spin) | 500 | Cu4V4O14 | 12.540 | 15 | −227.97815 |  | 0.0517 |
| VASP | r2scan+rvv10 (spin) | 500 | Cu4V4O14 | 12.540 | 15 | −227.95962 |  | 0.1021 |
| VASP | r2scan+rvv10 (spin) | 600 | Cu4V4O14 | 12.540 | 26 | −228.03713 | −0.097 | 0.1009 |
